# Searches of neighbouring compositions: NaCuAgAuO2

DFT here is VASP in r²SCAN+rVV10. “The potential” is a learned interatomic potential.

NaAuO2, as DFT relaxed it:
I41/amd (origin choice 1); a 5.934, b 5.934, c 10.948, α 90.0, β 90.0, γ 90.0
Na 8e 0.000 0.500 0.877
Au 8c 0.500 0.250 0.625
O 16g 0.248 0.248 0.000
Na has 8 O at 2.50–2.53 Å; Au has 4 O at 2.01 Å.

The relaxation of NaAuO2 on the coarser k-mesh, printed by the script:
step   energy/eV  volume/Å³  force/(eV/Å)  pressure/GPa  cycles
   1  -272.17715    192.204        0.2573         1.681       9
   2  -272.20009    192.787        0.0029        -0.006      12

VASP's OSZICAR for NaAuO2, on the final 5×5×4 k-mesh:
       N       E                     dE             d eps       ncg     rms          rms(c)
DAV:   1    -0.272222959990E+03   -0.27222E+03   -0.29132E+00  9876   0.188E+01    0.982E+00
DAV:   2    -0.272213028565E+03    0.99314E-02   -0.18717E-01 11992   0.508E+00    0.517E+00
DAV:   3    -0.272211895906E+03    0.11327E-02   -0.18103E-02 11300   0.188E+00    0.171E+00
DAV:   4    -0.272211305614E+03    0.59029E-03   -0.32300E-03 12312   0.659E-01    0.115E-01
DAV:   5    -0.272211242714E+03    0.62900E-04   -0.89890E-04 11504   0.278E-01    0.423E-02
DAV:   6    -0.272211211037E+03    0.31677E-04   -0.59012E-05  9256   0.129E-01    0.407E-02
DAV:   7    -0.272211174949E+03    0.36088E-04   -0.53422E-06  5304   0.280E-02    0.161E-02
DAV:   8    -0.272211167881E+03    0.70677E-05   -0.43071E-06  5048   0.292E-02    0.118E-02
DAV:   9    -0.272211168283E+03   -0.40211E-06   -0.24493E-06  4760   0.190E-02
   1 F= -.27221117E+03 E0= -.27221117E+03  d E =-.263449E-19

NaCuAgO2, as DFT relaxed it:
Pnma; a 6.081, b 2.914, c 14.026, α 90.0, β 90.0, γ 90.0
Na 4c 0.855 0.750 0.427
Cu 4c 0.634 0.250 0.599
Ag 4c 0.886 0.750 0.744
O 4c 0.148 0.250 0.407
O 4c 0.921 0.750 0.893
Na has 5 O at 2.27–2.33 Å; Cu has 4 O at 1.95–1.97 Å; Ag has 2 O at 2.10–2.13 Å.

The relaxation of NaCuAgO2 on the coarser k-mesh, printed by the script:
step   energy/eV  volume/Å³  force/(eV/Å)  pressure/GPa  cycles
   1  -195.05332    251.026        0.2478        -0.458      20
   2  -195.05233    246.034        0.2584         1.117      13
   3  -195.08219    248.564        0.0177         0.125      16

VASP's OSZICAR for NaCuAgO2, on the final 8×4×2 k-mesh:
       N       E                     dE             d eps       ncg     rms          rms(c)
DAV:   1     0.431434125846E+04    0.43143E+04   -0.10830E+05 15016   0.230E+03
DAV:   2     0.388483221153E+03   -0.39259E+04   -0.37494E+04 14880   0.996E+02
DAV:   3    -0.218619926017E+03   -0.60710E+03   -0.56306E+03 22384   0.414E+02
DAV:   4    -0.290996320242E+03   -0.72376E+02   -0.67670E+02 24000   0.146E+02
DAV:   5    -0.294951625606E+03   -0.39553E+01   -0.38457E+01 23696   0.401E+01
DAV:   6    -0.295160898825E+03   -0.20927E+00   -0.20745E+00 25760   0.779E+00    0.426E+01
DAV:   7    -0.197605341839E+03    0.97556E+02   -0.99883E+01 24696   0.866E+01    0.323E+01
DAV:   8    -0.195800528250E+03    0.18048E+01   -0.12343E+01 25152   0.222E+01    0.242E+01
DAV:   9    -0.195126342532E+03    0.67419E+00   -0.30383E+00 25060   0.133E+01    0.148E+01
DAV:  10    -0.195077769237E+03    0.48573E-01   -0.93466E-01 22016   0.792E+00    0.706E+00
DAV:  11    -0.195081198538E+03   -0.34293E-02   -0.36886E-01 20572   0.458E+00    0.187E+00
DAV:  12    -0.195092263269E+03   -0.11065E-01   -0.52920E-02 22752   0.149E+00    0.989E-01
DAV:  13    -0.195094931651E+03   -0.26684E-02   -0.68266E-03 21908   0.683E-01    0.572E-01
DAV:  14    -0.195094505122E+03    0.42653E-03   -0.53262E-03 23184   0.561E-01    0.337E-01
DAV:  15    -0.195094391918E+03    0.11320E-03   -0.16145E-03 21760   0.307E-01    0.120E-01
DAV:  16    -0.195094390793E+03    0.11251E-05   -0.29994E-04 19128   0.123E-01    0.453E-02
DAV:  17    -0.195094389223E+03    0.15702E-05   -0.54332E-05 19936   0.566E-02
   1 F= -.19509439E+03 E0= -.19509439E+03  d E =-.436886E-26  mag=     4.0000

Na3Cu3AgAu2O6, as DFT relaxed it:
P-1; a 6.823, b 7.130, c 8.509, α 89.5, β 69.2, γ 73.9
Na 2i 0.941 0.154 0.383
Na 2i 0.393 0.849 0.282
Na 2i 0.276 0.158 0.050
Cu 2i 0.271 0.187 0.555
Cu 2i 0.069 0.810 0.111
Cu 2i 0.602 0.188 0.222
Ag 1h 0.500 0.500 0.500
Ag 1e 0.500 0.500 0.000
Au 2i 0.170 0.502 0.333
Au 2i 0.830 0.500 0.168
O 2i 0.763 0.798 0.205
O 2i 0.578 0.185 0.458
O 2i 0.372 0.819 0.017
O 2i 0.954 0.196 0.650
O 2i 0.094 0.800 0.873
O 2i 0.713 0.802 0.683
Na has 5 O at 2.28–2.38 Å; Cu has 4 O at 1.96–2.00 Å; Ag has 2 O at 2.16–2.18 Å; Au has 2 O at 2.05–2.07 Å.

The relaxation of Na3Cu3AgAu2O6 on the coarser k-mesh, printed by the script:
step   energy/eV  volume/Å³  force/(eV/Å)  pressure/GPa  cycles
   1  -414.98673    371.421        0.3168         0.204      19
   2  -415.02264    369.966        0.0378        -0.062      15

VASP's OSZICAR for Na3Cu3AgAu2O6, on the final 4×4×3 k-mesh:
       N       E                     dE             d eps       ncg     rms          rms(c)
DAV:   1     0.719817371560E+04    0.71982E+04   -0.15019E+05 19352   0.248E+03
DAV:   2     0.872313480086E+03   -0.63259E+04   -0.60479E+04 19136   0.104E+03
DAV:   3    -0.357835071749E+03   -0.12301E+04   -0.11511E+04 32464   0.541E+02
DAV:   4    -0.547407522798E+03   -0.18957E+03   -0.18011E+03 35360   0.232E+02
DAV:   5    -0.562805343375E+03   -0.15398E+02   -0.14940E+02 35272   0.767E+01
DAV:   6    -0.564119174310E+03   -0.13138E+01   -0.12958E+01 35320   0.188E+01    0.585E+01
DAV:   7    -0.417103318398E+03    0.14702E+03   -0.12084E+02 30432   0.875E+01    0.471E+01
DAV:   8    -0.414605770444E+03    0.24975E+01   -0.43819E+01 36072   0.435E+01    0.334E+01
DAV:   9    -0.414896584922E+03   -0.29081E+00   -0.55155E+00 30144   0.215E+01    0.259E+01
DAV:  10    -0.415017673311E+03   -0.12109E+00   -0.34247E+00 33632   0.104E+01    0.140E+01
DAV:  11    -0.415025051710E+03   -0.73784E-02   -0.84916E-01 24912   0.961E+00    0.468E+00
DAV:  12    -0.415049886302E+03   -0.24835E-01   -0.16491E-01 35632   0.375E+00    0.186E+00
DAV:  13    -0.415060549143E+03   -0.10663E-01   -0.59470E-02 36048   0.148E+00    0.103E+00
DAV:  14    -0.415061684275E+03   -0.11351E-02   -0.13124E-02 32744   0.109E+00    0.578E-01
DAV:  15    -0.415063160021E+03   -0.14757E-02   -0.38489E-03 27112   0.542E-01    0.359E-01
DAV:  16    -0.415063547462E+03   -0.38744E-03   -0.14638E-03 34768   0.263E-01    0.190E-01
DAV:  17    -0.415063568652E+03   -0.21191E-04   -0.47358E-04 25400   0.228E-01    0.777E-02
DAV:  18    -0.415063568641E+03    0.11350E-07   -0.17264E-04 27688   0.721E-02    0.515E-02
DAV:  19    -0.415063567492E+03    0.11492E-05   -0.91402E-06 13528   0.460E-02
   1 F= -.41506357E+03 E0= -.41506357E+03  d E =-.999012E-66  mag=     5.9996

NaCuAuO2, as DFT relaxed it:
Pnma; a 6.214, b 2.951, c 13.496, α 90.0, β 90.0, γ 90.0
Na 4c 0.137 0.750 0.580
Cu 4c 0.629 0.750 0.594
Au 4c 0.118 0.750 0.255
O 4c 0.157 0.750 0.408
O 4c 0.581 0.750 0.398
Na has 5 O at 2.31–2.35 Å; Cu has 4 O at 1.97–1.99 Å; Au has 2 O at 2.07–2.09 Å.

The relaxation of NaCuAuO2 on the coarser k-mesh, printed by the script:
step   energy/eV  volume/Å³  force/(eV/Å)  pressure/GPa  cycles
   1  -317.21257    247.967        0.3356         0.727      21
   2  -317.24105    247.646        0.0336        -0.017      17
   3  -317.24181    247.487        0.0079        -0.026      14

VASP's OSZICAR for NaCuAuO2, on the final 8×4×2 k-mesh:
       N       E                     dE             d eps       ncg     rms          rms(c)
DAV:   1     0.493208921241E+04    0.49321E+04   -0.98506E+04 15056   0.253E+03
DAV:   2     0.670125564899E+03   -0.42620E+04   -0.40518E+04 14928   0.107E+03
DAV:   3    -0.257453797145E+03   -0.92758E+03   -0.86963E+03 25392   0.580E+02
DAV:   4    -0.403482759773E+03   -0.14603E+03   -0.13912E+03 27344   0.248E+02
DAV:   5    -0.415694189085E+03   -0.12211E+02   -0.11906E+02 27400   0.853E+01
DAV:   6    -0.416678115592E+03   -0.98393E+00   -0.97472E+00 27520   0.210E+01    0.500E+01
DAV:   7    -0.319084570289E+03    0.97594E+02   -0.77784E+01 24536   0.851E+01    0.385E+01
DAV:   8    -0.317037027122E+03    0.20475E+01   -0.19405E+01 28048   0.390E+01    0.283E+01
DAV:   9    -0.317165472599E+03   -0.12845E+00   -0.44601E+00 26152   0.204E+01    0.236E+01
DAV:  10    -0.317248563805E+03   -0.83091E-01   -0.23708E+00 25576   0.206E+01    0.101E+01
DAV:  11    -0.317290128100E+03   -0.41564E-01   -0.10208E+00 21680   0.132E+01    0.455E+00
DAV:  12    -0.317281378955E+03    0.87491E-02   -0.22698E-01 27016   0.908E+00    0.195E+00
DAV:  13    -0.317294181261E+03   -0.12802E-01   -0.10935E-01 24512   0.221E+00    0.110E+00
DAV:  14    -0.317293182772E+03    0.99849E-03   -0.43482E-03 23904   0.969E-01    0.619E-01
DAV:  15    -0.317293966170E+03   -0.78340E-03   -0.71581E-03 25568   0.670E-01    0.215E-01
DAV:  16    -0.317294173651E+03   -0.20748E-03   -0.19853E-03 20240   0.432E-01    0.125E-01
DAV:  17    -0.317294198331E+03   -0.24680E-04   -0.28997E-04 24944   0.179E-01    0.662E-02
DAV:  18    -0.317294216929E+03   -0.18597E-04   -0.67624E-05 19912   0.891E-02    0.248E-02
DAV:  19    -0.317294209883E+03    0.70453E-05   -0.28786E-05 14472   0.473E-02    0.176E-02
DAV:  20    -0.317294208052E+03    0.18318E-05   -0.54730E-06  9872   0.372E-02
   1 F= -.31729421E+03 E0= -.31729421E+03  d E =-.791412E-19  mag=     3.9996

CuAgO2, as DFT relaxed it:
C2/m; a 6.016, b 2.780, c 5.858, α 90.0, β 108.7, γ 90.0
Cu 2d 0.000 0.500 0.500
Ag 2a 0.000 0.000 0.000
O 4i 0.858 0.000 0.296
Cu has 4 O at 1.85 Å; Ag has 2 O at 2.16 Å.

The relaxation of CuAgO2 on the coarser k-mesh, printed by the script:
step  energy/eV  volume/Å³  force/(eV/Å)  pressure/GPa  cycles
   1  -42.88211      48.09        0.0614        -2.159      11
   2  -42.89047     47.129        0.0598        -1.091      12
   3  -42.89956     46.293        0.0135         0.379      14
   4  -42.90092     46.411        0.0075         0.165      13

VASP's OSZICAR for CuAgO2, on the final 13×11×6 k-mesh:
       N       E                     dE             d eps       ncg     rms          rms(c)
DAV:   1    -0.429862018945E+02   -0.42986E+02   -0.13030E+00 34558   0.246E+01    0.564E+00
DAV:   2    -0.431194900655E+02   -0.13329E+00   -0.20926E+00 36556   0.347E+01    0.475E+00
DAV:   3    -0.429100934464E+02    0.20940E+00   -0.91552E-01 37412   0.222E+01    0.141E+00
DAV:   4    -0.429071439875E+02    0.29495E-02   -0.50268E-02 42448   0.365E+00    0.426E-01
DAV:   5    -0.429072953314E+02   -0.15134E-03   -0.66823E-03 50282   0.114E+00    0.215E-01
DAV:   6    -0.429073113126E+02   -0.15981E-04   -0.47560E-04 45150   0.286E-01    0.466E-02
DAV:   7    -0.429073109004E+02    0.41220E-06   -0.61748E-05 39768   0.165E-01    0.161E-02
DAV:   8    -0.429073139591E+02   -0.30587E-05   -0.14227E-05 38076   0.461E-02    0.730E-03
DAV:   9    -0.429073158448E+02   -0.18857E-05   -0.15975E-06 18514   0.166E-02    0.316E-03
DAV:  10    -0.429073155728E+02    0.27204E-06   -0.49109E-07 17310   0.159E-02
   1 F= -.42907316E+02 E0= -.42905641E+02  d E =-.334833E-02

Na3AuO3, as DFT relaxed it:
P42/mnm; a 9.216, b 9.216, c 4.526, α 90.0, β 90.0, γ 90.0
Na 8i 0.120 0.623 0.000
Na 4f 0.358 0.642 0.500
Au 4f 0.619 0.619 0.000
O 4g 0.395 0.605 0.000
O 8i 0.834 0.617 0.000
Na has 4 or 5 O at 2.24–2.63 Å; Au has 4 O at 1.99–2.06 Å.

The relaxation of Na3AuO3 on the coarser k-mesh, printed by the script:
step   energy/eV  volume/Å³  force/(eV/Å)  pressure/GPa  cycles
   1  -340.65775    399.939         0.218        -1.368      13
   2  -340.72413    391.982        0.2239        -0.488      13
   3  -340.76456    383.344        0.0263         0.137      12
   4  -340.76643    384.395        0.0081         0.007      13

VASP's OSZICAR for Na3AuO3, on the final 5×3×3 k-mesh:
       N       E                     dE             d eps       ncg     rms          rms(c)
DAV:   1    -0.340868991540E+03   -0.34087E+03   -0.45361E+00  3776   0.149E+01    0.709E+00
DAV:   2    -0.340776269474E+03    0.92722E-01   -0.42215E-01  4784   0.648E+00    0.346E+00
DAV:   3    -0.340768946366E+03    0.73231E-02   -0.59357E-02  4736   0.228E+00    0.201E+00
DAV:   4    -0.340766695041E+03    0.22513E-02   -0.10853E-02  4792   0.815E-01    0.305E-01
DAV:   5    -0.340765641162E+03    0.10539E-02   -0.28999E-03  4472   0.673E-01    0.203E-01
DAV:   6    -0.340765890774E+03   -0.24961E-03   -0.89246E-04  4704   0.209E-01    0.359E-02
DAV:   7    -0.340765820388E+03    0.70386E-04   -0.84657E-05  4176   0.812E-02    0.240E-02
DAV:   8    -0.340765754066E+03    0.66322E-04   -0.97680E-06  2000   0.393E-02    0.244E-02
DAV:   9    -0.340765680275E+03    0.73791E-04   -0.15016E-05  2208   0.241E-02    0.192E-02
DAV:  10    -0.340765698273E+03   -0.17998E-04   -0.33891E-06  1800   0.220E-02    0.290E-03
DAV:  11    -0.340765702187E+03   -0.39144E-05   -0.12583E-06  1800   0.130E-02
   1 F= -.34076570E+03 E0= -.34076570E+03  d E =-.102986E-40

Au2O3, as DFT relaxed it:
Fdd2; a 10.533, b 12.851, c 3.837, α 90.0, β 90.0, γ 90.0
Au 16b 0.867 0.546 0.246
O 8a 0.000 0.000 0.069
O 16b 0.768 0.918 0.877
Au has 4 O at 1.96–2.07 Å.

The relaxation of Au2O3 on the coarser k-mesh, printed by the script:
step   energy/eV  volume/Å³  force/(eV/Å)  pressure/GPa  cycles
   1  -233.87962     133.32        0.1153        -2.068       9
   2  -233.91022    131.151        0.0306        -0.704      11
   3  -233.91444    129.842        0.0085         0.073      11

VASP's OSZICAR for Au2O3, on the final 7×5×4 k-mesh:
       N       E                     dE             d eps       ncg     rms          rms(c)
DAV:   1    -0.233945418921E+03   -0.23395E+03   -0.29498E+00 17085   0.208E+01    0.791E+00
DAV:   2    -0.233924014373E+03    0.21405E-01   -0.18796E-01 18924   0.770E+00    0.623E+00
DAV:   3    -0.233920749499E+03    0.32649E-02   -0.36592E-02 17572   0.419E+00    0.292E+00
DAV:   4    -0.233914509816E+03    0.62397E-02   -0.88863E-03 18892   0.183E+00    0.453E-01
DAV:   5    -0.233914663468E+03   -0.15365E-03   -0.32425E-03 18324   0.410E-01    0.869E-02
DAV:   6    -0.233914639908E+03    0.23560E-04   -0.12317E-04 15708   0.165E-01    0.546E-02
DAV:   7    -0.233914649796E+03   -0.98881E-05   -0.24215E-05 13420   0.485E-02    0.202E-02
DAV:   8    -0.233914652083E+03   -0.22869E-05   -0.48676E-06  7228   0.412E-02
   1 F= -.23391465E+03 E0= -.23391465E+03  d E =-.115763E-43

Ag, as DFT relaxed it:
Fm-3m; a 4.077, b 4.077, c 4.077, α 90.0, β 90.0, γ 90.0
Ag 4a 0.000 0.000 0.000
Ag has 12 neighbours at 2.88 Å.

The relaxation of Ag on the coarser k-mesh, printed by the script:
step  energy/eV  volume/Å³  force/(eV/Å)  pressure/GPa  cycles
   1  -18.77805     17.445             0        -3.073       8
   2  -18.78303     16.865             0         0.526      11
   3  -18.78316     16.947             0        -0.042      11

VASP's OSZICAR for Ag, on the final 14×14×14 k-mesh:
       N       E                     dE             d eps       ncg     rms          rms(c)
DAV:   1    -0.187787580766E+02   -0.18779E+02   -0.31800E-01  8416   0.785E+00    0.956E-01
DAV:   2    -0.187648944298E+02    0.13864E-01   -0.16032E-02  7904   0.272E+00    0.458E-01
DAV:   3    -0.187645590212E+02    0.33541E-03   -0.11151E-03  6632   0.341E-01    0.224E-01
DAV:   4    -0.187640733439E+02    0.48568E-03   -0.45088E-04  7256   0.281E-01    0.179E-02
DAV:   5    -0.187640850619E+02   -0.11718E-04   -0.10723E-05  6832   0.247E-02    0.825E-03
DAV:   6    -0.187640863339E+02   -0.12720E-05   -0.80777E-07  6624   0.837E-03    0.156E-03
DAV:   7    -0.187640861601E+02    0.17378E-06   -0.16397E-07  5536   0.361E-03
   1 F= -.18764086E+02 E0= -.18763301E+02  d E =-.157020E-02

Ag3Au5, as DFT relaxed it:
Cmmm; a 8.351, b 8.453, c 3.896, α 90.0, β 90.0, γ 90.0
Ag 2b 0.500 0.000 0.000
Ag 4h 0.749 0.000 0.500
Au 2a 0.000 0.000 0.000
Au 4e 0.250 0.250 0.000
Au 4j 0.500 0.249 0.500
Ag has 12 neighbours at 2.85–2.98 Å; Au has 12 neighbours at 2.86–2.98 Å.

The relaxation of Ag3Au5 on the coarser k-mesh, printed by the script:
step   energy/eV  volume/Å³  force/(eV/Å)  pressure/GPa  cycles
   1  -303.79693    141.161         0.004        -3.522       9
   2  -303.86089    139.281        0.0081        -1.826      11
   3  -303.89577     138.27        0.0155        -0.806      11
   4  -303.89634    137.489        0.0148         0.032      11
   5  -303.89777    137.505        0.0043          0.05      11

VASP's OSZICAR for Ag3Au5, on the final 9×6×6 k-mesh:
       N       E                     dE             d eps       ncg     rms          rms(c)
DAV:   1    -0.304008636205E+03   -0.30401E+03   -0.36589E+00 19084   0.225E+01    0.939E+00
DAV:   2    -0.303937904931E+03    0.70731E-01   -0.29669E-01 22995   0.736E+00    0.576E+00
DAV:   3    -0.303937445698E+03    0.45923E-03   -0.94937E-02 22299   0.280E+00    0.128E+00
DAV:   4    -0.303934830079E+03    0.26156E-02   -0.23278E-02 17652   0.257E+00    0.259E-01
DAV:   5    -0.303934798219E+03    0.31860E-04   -0.28038E-03 16378   0.118E+00    0.939E-02
DAV:   6    -0.303934859409E+03   -0.61190E-04   -0.49851E-04 22044   0.270E-01    0.801E-02
DAV:   7    -0.303934880248E+03   -0.20839E-04   -0.39105E-05 18114   0.103E-01    0.879E-03
DAV:   8    -0.303934884330E+03   -0.40811E-05   -0.91419E-06 10140   0.447E-02    0.459E-03
DAV:   9    -0.303934884887E+03   -0.55793E-06   -0.18534E-06  7523   0.206E-02
   1 F= -.30393488E+03 E0= -.30392679E+03  d E =-.161873E-01

AgAu3, as DFT relaxed it:
Pm-3m; a 4.096, b 4.096, c 4.096, α 90.0, β 90.0, γ 90.0
Ag 1b 0.500 0.500 0.500
Au 3d 0.500 0.000 0.000
Ag has 12 neighbours at 2.90 Å; Au has 12 neighbours at 2.90 Å.

The relaxation of AgAu3 on the coarser k-mesh, printed by the script:
step   energy/eV  volume/Å³  force/(eV/Å)  pressure/GPa  cycles
   1  -167.15879     70.745             0        -3.004       9
   2  -167.17318     69.035             0         0.418      10
   3  -167.17316     69.239             0        -0.021      12
   4   -167.2766     69.239             0        -1.048       9
   5  -167.27827     68.722             0         0.089      11

VASP's OSZICAR for AgAu3, on the final 8×8×8 k-mesh:
       N       E                     dE             d eps       ncg     rms          rms(c)
DAV:   1    -0.167386850299E+03   -0.16739E+03   -0.17818E+00  7376   0.155E+01    0.565E+00
DAV:   2    -0.167282608231E+03    0.10424E+00   -0.45861E-01  8544   0.129E+01    0.521E+00
DAV:   3    -0.167281377877E+03    0.12304E-02   -0.44641E-02  6432   0.260E+00    0.326E+00
DAV:   4    -0.167281195894E+03    0.18198E-03   -0.68193E-03  7600   0.850E-01    0.120E-01
DAV:   5    -0.167281121888E+03    0.74006E-04   -0.65999E-04  7680   0.525E-01    0.584E-02
DAV:   6    -0.167281142083E+03   -0.20196E-04   -0.66281E-05  7968   0.996E-02    0.157E-02
DAV:   7    -0.167281149936E+03   -0.78528E-05   -0.68571E-06  5792   0.330E-02    0.333E-03
DAV:   8    -0.167281151035E+03   -0.10985E-05   -0.29600E-07  3840   0.970E-03
   1 F= -.16728115E+03 E0= -.16727827E+03  d E =-.577187E-02

Au, as DFT relaxed it:
Fm-3m; a 4.103, b 4.103, c 4.103, α 90.0, β 90.0, γ 90.0
Au 4a 0.000 0.000 0.000
Au has 12 neighbours at 2.90 Å.

The relaxation of Au on the coarser k-mesh, printed by the script:
step  energy/eV  volume/Å³  force/(eV/Å)  pressure/GPa  cycles
   1  -49.44808     17.814             0        -4.764       7
   2   -49.4564       17.2             0         0.627       9
   3  -49.45652     17.269             0        -0.063       9

VASP's OSZICAR for Au, on the final 14×14×14 k-mesh:
       N       E                     dE             d eps       ncg     rms          rms(c)
DAV:   1    -0.494419856112E+02   -0.49442E+02   -0.60249E-01  8016   0.127E+01    0.533E+00
DAV:   2    -0.494280566353E+02    0.13929E-01   -0.92174E-03  7936   0.187E+00    0.357E+00
DAV:   3    -0.494274265180E+02    0.63012E-03   -0.34081E-03  8000   0.833E-01    0.691E-01
DAV:   4    -0.494273156436E+02    0.11087E-03   -0.28214E-04  7056   0.447E-01    0.311E-02
DAV:   5    -0.494273254696E+02   -0.98260E-05   -0.14296E-05  6832   0.396E-02    0.165E-02
DAV:   6    -0.494273277368E+02   -0.22672E-05   -0.38464E-07  6336   0.146E-02    0.124E-03
DAV:   7    -0.494273278005E+02   -0.63679E-07   -0.82541E-08  3888   0.271E-03
   1 F= -.49427328E+02 E0= -.49426744E+02  d E =-.116860E-02

Na7Cu7O13, as DFT relaxed it:
P1; a 6.642, b 6.643, c 7.488, α 100.0, β 100.0, γ 102.5
Na 0.714 0.218 0.574
Na 0.852 0.337 0.275
Na 0.569 0.072 0.854
Na 0.428 0.929 0.141
Na 0.298 0.790 0.427
Na 0.146 0.640 0.724
Na 0.000 0.500 0.000
Cu 0.853 0.856 0.287
Cu 0.713 0.721 0.569
Cu 0.576 0.575 0.856
Cu 0.430 0.431 0.145
Cu 0.285 0.288 0.429
Cu 0.140 0.144 0.714
Cu 0.998 0.993 0.000
O 0.799 0.569 0.741
O 0.218 0.991 0.883
O 0.922 0.148 0.830
O 0.484 0.720 0.688
O 0.354 0.577 0.972
O 0.642 0.864 0.401
O 0.508 0.281 0.316
O 0.652 0.424 0.030
O 0.360 0.134 0.598
O 0.080 0.847 0.177
O 0.773 0.003 0.103
O 0.063 0.297 0.543
O 0.208 0.440 0.260
Na has 5 or 6 O at 2.26–2.38 Å; Cu has 3 or 4 O at 1.77–1.89 Å.

The relaxation of Na7Cu7O13 on the coarser k-mesh, printed by the script:
step   energy/eV  volume/Å³  force/(eV/Å)  pressure/GPa  cycles
   1  -202.62456    321.275        0.3837        -1.496      18
   2  -202.66828    315.989        0.3705        -0.786      15
   3  -202.72209    310.173         0.085         0.507      17
   4  -202.72711    310.234        0.0524         0.015      17
   5  -202.72835    309.891        0.0085         0.122      18

VASP's OSZICAR for Na7Cu7O13, on the final 4×4×3 k-mesh:
       N       E                     dE             d eps       ncg     rms          rms(c)
DAV:   1    -0.203054302895E+03   -0.20305E+03   -0.56896E+00  7432   0.260E+01    0.127E+01
DAV:   2    -0.204615380874E+03   -0.15611E+01   -0.96032E+00  7792   0.527E+01    0.175E+01
DAV:   3    -0.202719050499E+03    0.18963E+01   -0.34242E+00  7816   0.331E+01    0.281E+00
DAV:   4    -0.202726082913E+03   -0.70324E-02   -0.49266E-01  8512   0.103E+01    0.305E+00
DAV:   5    -0.202727886314E+03   -0.18034E-02   -0.26266E-01  8288   0.580E+00    0.112E+00
DAV:   6    -0.202732252100E+03   -0.43658E-02   -0.59701E-02 11424   0.148E+00    0.693E-01
DAV:   7    -0.202732380912E+03   -0.12881E-03   -0.15443E-02  8496   0.189E+00    0.451E-01
DAV:   8    -0.202731578041E+03    0.80287E-03   -0.56772E-03  8360   0.106E+00    0.269E-01
DAV:   9    -0.202731381803E+03    0.19624E-03   -0.11684E-03  8392   0.340E-01    0.161E-01
DAV:  10    -0.202731264109E+03    0.11769E-03   -0.39309E-04  8304   0.210E-01    0.113E-01
DAV:  11    -0.202731256873E+03    0.72357E-05   -0.16422E-04 10296   0.105E-01    0.661E-02
DAV:  12    -0.202731227707E+03    0.29166E-04   -0.28158E-05  5640   0.641E-02    0.606E-02
DAV:  13    -0.202731190198E+03    0.37510E-04   -0.21026E-05  5936   0.540E-02    0.294E-02
DAV:  14    -0.202731176287E+03    0.13911E-04   -0.73675E-06  4160   0.256E-02    0.185E-02
DAV:  15    -0.202731168245E+03    0.80418E-05   -0.30232E-06  4160   0.148E-02
   1 F= -.20273117E+03 E0= -.20273117E+03  d E =-.385752E-24

O, as DFT relaxed it:
C2/m; a 5.628, b 3.272, c 4.215, α 90.0, β 121.6, γ 90.0
O 4i 0.521 0.500 0.156
O–O contacts of 1.21 Å.

The relaxation of O on the coarser k-mesh, printed by the script:
step  energy/eV  volume/Å³  force/(eV/Å)  pressure/GPa  cycles
   1    -11.602     37.096        1.6861          -3.3      19
   2   -11.6032     36.359        1.6812        -3.323      12
   3   -11.6108     32.084        1.4125         -2.62      13
   4  -11.61164     31.813        1.3278         3.004      12
   5  -11.62405     36.474        0.3525        -0.935      14
   6  -11.62739     34.811        0.1658        -0.515      12
   7  -11.62689     31.366        0.0635          0.44      13
   8  -11.63092     33.064        0.2554        -0.515      13
   9  -11.63252     32.194          0.31        -0.506      11
  10  -11.63317      32.34        0.2846         0.635      12
  11  -11.63546     32.888        0.1296        -0.302      12
  12  -11.63578     32.996        0.1049        -0.259      11
  13  -11.63597     33.188        0.0408        -0.013      12
  14  -11.63599     33.132        0.0681        -0.212      12
  15  -11.63602     33.067        0.0033        -0.077      12

VASP's OSZICAR for O, on the final 13×12×9 k-mesh:
       N       E                     dE             d eps       ncg     rms          rms(c)
DAV:   1     0.924235647541E+02    0.92424E+02   -0.62849E+03 53452   0.767E+02
DAV:   2    -0.907791210461E+01   -0.10150E+03   -0.86574E+02 66642   0.289E+02
DAV:   3    -0.157691580468E+02   -0.66912E+01   -0.65895E+01 77135   0.691E+01
DAV:   4    -0.158821617961E+02   -0.11300E+00   -0.11291E+00 70098   0.115E+01
DAV:   5    -0.158847938028E+02   -0.26320E-02   -0.26316E-02 74327   0.192E+00
DAV:   6    -0.158848736422E+02   -0.79839E-04   -0.79832E-04 71868   0.349E-01    0.607E+00
DAV:   7    -0.115517172039E+02    0.43332E+01   -0.76151E-01 62070   0.124E+01    0.411E+00
DAV:   8    -0.116418191505E+02   -0.90102E-01   -0.29687E-01 72993   0.553E+00    0.193E+00
DAV:   9    -0.116138669976E+02    0.27952E-01   -0.87754E-02 82262   0.281E+00    0.983E-01
DAV:  10    -0.116348088133E+02   -0.20942E-01   -0.29323E-02 63256   0.196E+00    0.320E-01
DAV:  11    -0.116356508502E+02   -0.84204E-03   -0.21245E-03 70067   0.524E-01    0.127E-01
DAV:  12    -0.116357506464E+02   -0.99796E-04   -0.32597E-04 62289   0.226E-01    0.687E-02
DAV:  13    -0.116358714307E+02   -0.12078E-03   -0.10593E-04 60684   0.107E-01    0.123E-02
DAV:  14    -0.116358758761E+02   -0.44454E-05   -0.63748E-06 76452   0.201E-02    0.783E-03
DAV:  15    -0.116358775568E+02   -0.16807E-05   -0.58867E-06 61994   0.245E-02    0.395E-03
DAV:  16    -0.116358774817E+02    0.75140E-07   -0.82432E-07 63200   0.829E-03
   1 F= -.11635877E+02 E0= -.11635877E+02  d E =-.855433E-19  mag=     2.0000

Cu2Ag2O3, as DFT relaxed it:
I41/amd (origin choice 1); a 5.845, b 5.845, c 10.713, α 90.0, β 90.0, γ 90.0
Cu 8d 0.750 0.500 0.875
Ag 8c 0.500 0.750 0.625
O 4b 0.000 0.500 0.750
O 8e 0.000 0.000 0.738
Cu has 4 O at 1.90–1.98 Å; Ag has 2 O at 2.07 Å.

The relaxation of Cu2Ag2O3 on the coarser k-mesh, printed by the script:
step   energy/eV  volume/Å³  force/(eV/Å)  pressure/GPa  cycles
   1  -158.96801    186.013        0.4143        -1.586      20
   2  -159.01996    182.267        0.0917         0.046      15
   3  -159.02084    182.599        0.0026         0.324      14
   4   -159.0207    183.294         0.028        -0.187      15
   5  -159.02115    182.986        0.0027        -0.019      12

VASP's OSZICAR for Cu2Ag2O3, on the final 5×5×5 k-mesh:
       N       E                     dE             d eps       ncg     rms          rms(c)
DAV:   1     0.318552477444E+04    0.31855E+04   -0.94088E+04  7560   0.211E+03
DAV:   2     0.127180293990E+03   -0.30583E+04   -0.28492E+04  7208   0.965E+02
DAV:   3    -0.216017817551E+03   -0.34320E+03   -0.32146E+03 12072   0.373E+02
DAV:   4    -0.240667774868E+03   -0.24650E+02   -0.23564E+02 11456   0.105E+02
DAV:   5    -0.241759773429E+03   -0.10920E+01   -0.10789E+01 11680   0.232E+01
DAV:   6    -0.241828240038E+03   -0.68467E-01   -0.68181E-01 11984   0.516E+00    0.389E+01
DAV:   7    -0.160096242624E+03    0.81732E+02   -0.80544E+01 11632   0.923E+01    0.300E+01
DAV:   8    -0.158971826923E+03    0.11244E+01   -0.10161E+01 13312   0.235E+01    0.215E+01
DAV:   9    -0.159006167055E+03   -0.34340E-01   -0.16423E+00 12008   0.111E+01    0.152E+01
DAV:  10    -0.158996811265E+03    0.93558E-02   -0.53259E-01  8992   0.803E+00    0.516E+00
DAV:  11    -0.159019251873E+03   -0.22441E-01   -0.16652E-01 10736   0.347E+00    0.198E+00
DAV:  12    -0.159025530715E+03   -0.62788E-02   -0.26379E-02  9808   0.156E+00    0.648E-01
DAV:  13    -0.159025873134E+03   -0.34242E-03   -0.86806E-03 10264   0.929E-01    0.391E-01
DAV:  14    -0.159026146671E+03   -0.27354E-03   -0.25773E-03 10440   0.406E-01    0.161E-01
DAV:  15    -0.159026138004E+03    0.86671E-05   -0.41851E-04 11264   0.204E-01    0.603E-02
DAV:  16    -0.159026160020E+03   -0.22016E-04   -0.14967E-04 10152   0.772E-02    0.384E-02
DAV:  17    -0.159026162170E+03   -0.21505E-05   -0.73591E-06  5704   0.417E-02
   1 F= -.15902616E+03 E0= -.15902605E+03  d E =-.221754E-03  mag=     3.9920

The lowest states of the two searches for NaCuAgO2, in the potential:
group  atoms  Å³/atom  meV/atom
Pnma      20    12.55       0.0
C2/m      10    12.45       2.6
C2/m      10    12.44       2.6
P2/m      20    12.48       4.6
C2/m      10    12.52       6.8
C2/m      10    12.52       6.8
Pmmn      20    12.42       9.0
C2        20    12.39      11.3
C2        20    12.39      11.3
P1        30    12.40      24.8
P1        30    12.40      33.5
P1        30    12.61      36.9

The lowest of them:
Pnma; a 6.125, b 2.924, c 14.018, α 90.0, β 90.0, γ 90.0
Na 4c 0.357 0.750 0.927
Cu 4c 0.132 0.250 0.099
Ag 4c 0.385 0.750 0.244
O 4c 0.652 0.250 0.905
O 4c 0.419 0.750 0.392
Na has 5 O at 2.29–2.35 Å; Cu has 4 O at 1.96–1.98 Å; Ag has 2 O at 2.09–2.11 Å.

The lowest states of the two searches for NaCuAuO2, in the potential:
group  atoms  Å³/atom  meV/atom
Pnma      20    12.40       0.0
C2/m      30    12.38       0.6
C2/m      10    12.34       1.8
C2/m      10    12.34       1.8
C2/m      30    12.34       4.7
P2/m      20    12.34       6.1
Amm2      20    12.34       6.3
C2/m      30    12.34       7.7
C2/m      10    12.34      10.8
P1        30    12.27      33.1
P-1       30    12.36      36.2
Cm        30    12.57      51.7

The lowest of them:
Pnma; a 6.224, b 2.949, c 13.510, α 90.0, β 90.0, γ 90.0
Na 4c 0.636 0.750 0.079
Cu 4c 0.128 0.750 0.095
Au 4c 0.619 0.750 0.754
O 4c 0.658 0.750 0.906
O 4c 0.082 0.750 0.897
Na has 5 O at 2.31–2.36 Å; Cu has 4 O at 1.97–1.99 Å; Au has 2 O at 2.05–2.06 Å.

The lowest states of the two searches for Na3Cu3AgAu2O6, in the potential:
group  atoms  Å³/atom  meV/atom
P-1       30    12.38       0.0
P-1       30    12.44       0.3
P-1       30    12.38       0.6
P1        30    12.38       1.9
P-1       30    12.40       6.3
P-1       30    12.41       7.2
P-1       30    12.41       7.2
P-1       30    12.39       9.0
P1        30    12.39       9.8
P1        30    12.39      37.7
P1        30    12.54      38.5
P1        30    12.56      39.5

The lowest of them:
P-1; a 6.845, b 7.132, c 8.530, α 89.4, β 69.1, γ 73.7
Na 2i 0.941 0.154 0.384
Na 2i 0.392 0.848 0.281
Na 2i 0.277 0.157 0.051
Cu 2i 0.272 0.186 0.555
Cu 2i 0.068 0.809 0.109
Cu 2i 0.602 0.189 0.223
Ag 1h 0.500 0.500 0.500
Ag 1e 0.500 0.500 0.000
Au 2i 0.168 0.502 0.333
Au 2i 0.831 0.500 0.168
O 2i 0.763 0.796 0.205
O 2i 0.578 0.187 0.459
O 2i 0.372 0.816 0.015
O 2i 0.954 0.198 0.651
O 2i 0.094 0.797 0.872
O 2i 0.714 0.799 0.682
Na has 5 O at 2.28–2.41 Å; Cu has 4 O at 1.96–2.01 Å; Ag has 2 O at 2.14–2.16 Å; Au has 2 O at 2.03–2.06 Å.

The lowest states of the two searches for Na2Cu2AuO4, in the potential:
group  atoms  Å³/atom  meV/atom
P1        36    14.38       0.0
P-1       36    14.08       0.5
P1        36    14.36       1.3
P1        36    14.09       1.6
P1        36    14.31       1.7
P1        36    14.39       2.0
P-1       18    14.53       6.0
P1        18    14.63       7.4
Cm        36    14.35      17.7
P1        27    13.98      19.0
P1        36    14.34      19.5
Cm        18    14.74      21.1

The lowest of them:
P1; a 5.725, b 8.658, c 11.075, α 70.6, β 90.0, γ 90.0
Na 0.901 0.715 0.974
Na 0.900 0.076 0.888
Na 0.404 0.716 0.976
Na 0.404 0.076 0.891
Na 0.404 0.699 0.452
Na 0.404 0.056 0.351
Na 0.900 0.699 0.453
Na 0.900 0.057 0.354
Cu 0.648 0.894 0.665
Cu 0.152 0.397 0.917
Cu 0.902 0.387 0.676
Cu 0.652 0.397 0.917
Cu 0.402 0.387 0.676
Cu 0.402 0.880 0.169
Cu 0.402 0.386 0.158
Cu 0.903 0.386 0.158
Au 0.148 0.894 0.665
Au 0.652 0.377 0.416
Au 0.902 0.881 0.169
Au 0.152 0.377 0.416
O 0.152 0.479 0.554
O 0.879 0.886 0.555
O 0.879 0.900 0.776
O 0.152 0.297 0.795
O 0.652 0.478 0.554
O 0.418 0.886 0.554
O 0.418 0.901 0.777
O 0.652 0.299 0.795
O 0.652 0.491 0.043
O 0.646 0.893 0.045
O 0.646 0.870 0.292
O 0.652 0.280 0.275
O 0.152 0.491 0.043
O 0.158 0.893 0.044
O 0.158 0.871 0.294
O 0.152 0.279 0.275
Na has 5 O at 2.23–2.44 Å; Cu has 2 or 4 O at 1.82–1.95 Å; Au has 2 or 4 O at 1.99–2.01 Å.

The lowest states of the two searches for Na2Cu2AgO4, in the potential:
group  atoms  Å³/atom  meV/atom
P2/m       9    14.07       0.0
P-1       18    14.72       0.7
P-1       18    14.75       2.2
P-1       18    14.75       2.2
P-1       18    11.89       6.5
P-1       18    11.89       6.5
P1        27    14.78       7.8
P1        36    13.26       9.2
P-1       18    12.00       9.6
P1        18    11.90      10.4
P1        18    11.90      10.4
P1        18    13.32      11.1

The lowest of them:
P2/m; a 5.426, b 2.783, c 8.669, α 90.0, β 104.7, γ 90.0
Na 2m 0.568 0.000 0.170
Cu 1g 0.500 0.000 0.500
Cu 1a 0.000 0.000 0.000
Ag 1f 0.000 0.500 0.500
O 2n 0.225 0.500 0.995
O 2n 0.616 0.500 0.384
Na has 6 O at 2.28–2.50 Å; Cu has 4 O at 1.86–1.92 Å; Ag has 2 O at 2.07 Å.

The lowest states of the two searches for CuAgO2, in the potential:
group  atoms  Å³/atom  meV/atom
C2/m       4    11.78       0.0
C2/m       4    11.77       0.0
C2/m      12    11.85       7.9
Cm        12    11.84       8.1
P21/c      8    11.34       8.2
P21/c      8    11.34       8.2
P-1       12    11.49       8.5
P21/m     16    12.07      11.3
P21/m     16    12.07      11.3
C2/m      32    11.80      11.6
C2/m       8    11.89      11.6
Cm        12    12.02      11.8

The lowest of them:
C2/m; a 5.946, b 2.775, c 5.856, α 90.0, β 102.8, γ 90.0
Cu 2c 0.000 0.000 0.500
Ag 2b 0.000 0.500 0.000
O 4i 0.634 0.000 0.691
Cu has 4 O at 1.85 Å; Ag has 2 O at 2.13 Å.

The lowest states of the two searches for NaAuO2, in the potential:
group    atoms  Å³/atom  meV/atom
I41/amd     16    12.01       0.0
I41/amd     16    12.01       0.0
Cmmm        16    12.03       0.0
P42/mmc     16    12.00       1.6
P42/mmc     16    12.00       1.6
C2/m         4    13.10       4.5
C2/m         4    13.10       4.5
P21/c       16    13.02       4.7
P21/c       16    13.02       4.7
Ama2        16    12.74       4.8
Ama2        16    12.73       4.8
Cmcm         8    13.14       7.0

The lowest of them:
I41/amd (origin choice 1); a 5.938, b 5.938, c 10.904, α 90.0, β 90.0, γ 90.0
Na 8e 0.000 0.500 0.876
Au 8c 0.500 0.250 0.625
O 16g 0.246 0.246 0.000
Na has 8 O at 2.50–2.54 Å; Au has 4 O at 2.00 Å.

The lowest states of the two searches for NaCuO2, in the potential:
group  atoms  Å³/atom  meV/atom
C2/m       4    11.29       0.0
C2/m       4    11.29       0.0
Cm        16    11.42       3.7
Cm        16    11.42       3.7
Cm        16    11.37       6.3
Cmcm       8    11.54       7.3
Cm        16    11.49       9.9
Cm        16    11.49       9.9
Cm        16    11.45      12.5
Cm         8    11.44      12.6
P21/c     16    10.94      14.8
Cm        16    11.40      15.5

The lowest of them:
C2/m; a 6.337, b 2.734, c 6.087, α 90.0, β 121.1, γ 90.0
Na 2c 0.000 0.000 0.500
Cu 2b 0.000 0.500 0.000
O 4i 0.336 0.500 0.775
Na has 6 O at 2.35–2.38 Å; Cu has 4 O at 1.83 Å.
